# Powder patterns and thermal motion: LiInAgAuI6, polymorph S79

DFT here is VASP in r²SCAN+rVV10.

The nominal charges in LiInAgAuI6 are Li +1, In +3, Ag +1, Au +1 and I -1.

Conventional cell of polymorph S79 at 300 K, from DFT's static cell and the learned potential's expansion by zero-point and thermal motion together
| Space group | a (Å) | b | c | α (°) | β | γ |
| --- | --- | --- | --- | --- | --- | --- |
| P1 | 6.081 | 7.809 | 35.437 | 94.7 | 90.1 | 112.8 |

Its highest X-ray peaks from 2θ = 3.1° to 70°, simulated for a wavelength of 1.5406 Å and lines 0.12° wide, each given by the reflection that adds the most at its top, and how far the learned potential's own cell would shift that
| h k l | d (Å) | 2θ (°) | Peak's height (highest = 100) | Shift in 2θ (°) |
| --- | --- | --- | --- | --- |
| 0 0 2 | 17.648 | 5.00 | 97 | 0.07 |
| 0 1 2 | 6.444 | 13.73 | 39 | 0.32 |
| 1 0 7 | 3.682 | 24.15 | 89 | 0.22 |
| 1 −2 3 | 3.651 | 24.36 | 100 | 0.22 |
| 0 1 −10 | 3.285 | 27.12 | 33 | 0.31 |
| 2 1 4 | 2.213 | 40.75 | 36 | 0.34 |

Mean square displacements in S79 at 300 K, in the learned potential (Å²)
| Li | Ag | In | I | Au |
| --- | --- | --- | --- | --- |
| 0.0537 | 0.0523 | 0.0333 | 0.0417 | 0.0397 |

Limits and warnings
Texture, absorption, anomalous scattering and diffuse scattering are left out.
Neutrons are strongly absorbed by natural In, and that absorption is left out.
In S79 46% of the rms force at 300 K isn't harmonic, so its values at that temperature and above are rough.
No separate long-range electric term is added to the phonons, so the splitting of longitudinal from transverse optical modes is missing at Γ and rough near it.
